# Self-consistent phonons for CsZnF3: CsZnCuF4

Its self-consistent runs, the preliminary ones and those for corrections included. Energies and band edges depend on the cutoff and k-points, and different programs and functionals share no zero. A gap that is reported also takes in k-points off these meshes
| Program | Functional | Cutoff (eV) | Cell | Å³/atom | k-points | Energy (eV) | Band edges on its mesh (eV) | Pressure (GPa) | Largest force (eV/Å) |
| --- | --- | --- | --- | --- | --- | --- | --- | --- | --- |
| Our DFT code | r2scan+rvv10 | 500 | Cs3Zn3F9 | 16.174 | 8 | −34325.46552 | 3.4169 8.8339 | −0.218 | 0.0212 |
| Our DFT code | r2scan+rvv10 | 500 | Cs3Zn3F9 | 16.123 | 8 | −34325.46597 | 3.4561 8.8901 | −0.003 | 0.0056 |
| Our DFT code | r2scan+rvv10 | 500 | Cs3Zn3F9 | 16.123 | 28 | −34325.46602 | 3.4561 8.8901 | −0.003 | 0.0056 |
| Our DFT code | r2scan+rvv10 | 500 | Cs3Zn3F9 | 16.123 | 16 | −34325.46603 | 3.4548 9.0993 | −0.003 | 0.0056 |
| Our DFT code | r2scan+rvv10 | 500 | Cs12Zn12F36 | 16.496 | 4 | −137298.80113 | 3.7466 8.5691 | −0.134 | 1.9478 |
| Our DFT code | r2scan+rvv10 | 500 | Cs12Zn12F36 | 16.496 | 4 | −137299.04560 | 3.5384 8.5344 | −0.265 | 1.5954 |
| Our DFT code | r2scan+rvv10 | 500 | Cs12Zn12F36 | 16.496 | 4 | −137299.56935 | 3.3628 8.4985 | −1.135 | 1.4783 |
| Our DFT code | r2scan+rvv10 | 500 | Cs12Zn12F36 | 16.496 | 4 | −137298.64922 | 3.7226 8.5608 | 0.196 | 1.9513 |
| Our DFT code | r2scan+rvv10 | 500 | Cs12Zn12F36 | 16.496 | 4 | −137299.24797 | 3.4593 8.5909 | −0.351 | 1.9084 |
| Our DFT code | r2scan+rvv10 | 500 | Cs12Zn12F36 | 16.496 | 4 | −137298.87880 | 3.4433 8.5891 | −0.448 | 2.1561 |
| Our DFT code | r2scan+rvv10 | 500 | Cs12Zn12F36 | 16.496 | 4 | −137299.42858 | 3.6881 8.6321 | −0.066 | 1.8767 |
| Our DFT code | r2scan+rvv10 | 500 | Cs12Zn12F36 | 16.496 | 4 | −137299.63145 | 3.5703 8.6372 | −0.402 | 2.0770 |
| Our DFT code | r2scan+rvv10 | 500 | Cs12Zn12F36 | 16.496 | 4 | −137299.27887 | 3.4830 8.4680 | −0.643 | 1.3808 |
| Our DFT code | r2scan+rvv10 | 500 | Cs12Zn12F36 | 16.496 | 4 | −137298.67001 | 3.4222 8.5631 | 0.026 | 1.9620 |
